# Thermodynamic integration for F3-1: LiErAlPbBr9

Its self-consistent runs, the preliminary ones and those for corrections included. Energies and band edges depend on the cutoff and k-points, and different programs and functionals share no zero
| Program | Functional | Cutoff (eV) | Cell | Å³/atom | k-points | Energy (eV) | Pressure (GPa) | Largest force (eV/Å) |
| --- | --- | --- | --- | --- | --- | --- | --- | --- |
| VASP | r2scan+rvv10 (4f in the core) | 600 | Li2Pb2Er2Al2Br18 | 31.746 | 7 | −475.39853 | 0.021 | 0.0120 |
| VASP | r2scan+rvv10 (4f in the core) | 600 | Li4Pb4Er4Al4Br36 | 33.837 | 3 | −937.89246 | 0.400 | 6.0508 |
| VASP | r2scan+rvv10 (4f in the core) | 600 | Li4Pb4Er4Al4Br36 | 37.124 | 3 | −940.18023 | −0.855 | 3.1872 |
| VASP | r2scan+rvv10 (4f in the core) | 600 | Li4Pb4Er4Al4Br36 | 37.802 | 3 | −933.31577 | −0.151 | 3.5702 |
| VASP | r2scan+rvv10 (4f in the core) | 600 | Li4Pb4Er4Al4Br36 | 32.650 | 3 | −948.78824 | −0.267 | 1.3179 |
| VASP | r2scan+rvv10 (4f in the core) | 600 | Li4Pb4Er4Al4Br36 | 40.481 | 3 | −930.66714 | −0.427 | 2.5307 |
| VASP | r2scan+rvv10 (4f in the core) | 600 | Li4Pb4Er4Al4Br36 | 39.067 | 3 | −933.73217 | −0.293 | 2.7568 |
| VASP | r2scan+rvv10 (4f in the core) | 600 | Li4Pb4Er4Al4Br36 | 35.477 | 3 | −942.34388 | −1.134 | 2.6738 |
| VASP | r2scan+rvv10 (4f in the core) | 600 | Li4Pb4Er4Al4Br36 | 33.289 | 3 | −946.23653 | 0.529 | 1.9543 |
| VASP | r2scan+rvv10 (4f in the core) | 600 | Li4Pb4Er4Al4Br36 | 38.503 | 3 | −934.58024 | −0.453 | 2.4930 |
| VASP | r2scan+rvv10 (4f in the core) | 600 | Li4Pb4Er4Al4Br36 | 33.451 | 3 | −946.46054 | −0.211 | 1.6042 |
| VASP | r2scan+rvv10 (4f in the core) | 600 | Li4Pb4Er4Al4Br36 | 32.546 | 3 | −948.51707 | −0.346 | 1.2952 |
| VASP | r2scan+rvv10 (4f in the core) | 600 | Li4Pb4Er4Al4Br36 | 33.167 | 3 | −946.02795 | 0.072 | 3.5881 |
| VASP | r2scan+rvv10 (4f in the core) | 600 | Li4Pb4Er4Al4Br36 | 39.326 | 3 | −932.89744 | −0.468 | 2.9427 |
